# Phonons of S5 in DFT: Ga2Sb5F21

Calculated with VASP (r²SCAN+rVV10) and phonopy.

## The displacements

| Run | Atom | Displacement (Å) | Energy above the undisplaced cell (meV) | Restoring force over displacement (eV/Å²) | Electronic steps |
| --- | --- | --- | --- | --- | --- |
| 1 | F 1 | −0.0109 −0.0167 0.0001 | 1.73 | 7.075 | 25 |
| 2 | F 1 | −0.0109 0.0168 −0.0000 | 0.73 | 4.164 | 27 |
| 3 | F 1 | −0.0000 −0.0025 −0.0198 | 2.13 | 9.114 | 42 |
| 4 | F 3 | −0.0109 −0.0167 0.0001 | 2.29 | 13.152 | 37 |
| 5 | F 3 | −0.0109 0.0168 −0.0000 | 0.58 | 3.084 | 35 |
| 6 | F 3 | −0.0000 −0.0025 −0.0198 | 0.71 | 7.092 | 23 |
| 7 | F 5 | −0.0109 −0.0167 0.0001 | 0.58 | 3.636 | 40 |
| 8 | F 5 | −0.0109 0.0168 −0.0000 | 1.09 | 6.028 | 31 |
| 9 | F 5 | −0.0000 −0.0025 −0.0198 | 1.32 | 7.500 | 37 |
| 10 | F 7 | −0.0109 −0.0167 0.0001 | −0.02 | 3.120 | 32 |
| 11 | F 7 | −0.0109 0.0168 −0.0000 | 3.27 | 17.469 | 36 |
| 12 | F 7 | −0.0000 −0.0025 −0.0198 | 0.76 | 3.414 | 31 |
| 13 | F 9 | −0.0109 −0.0167 0.0001 | 3.41 | 15.066 | 36 |
| 14 | F 9 | −0.0109 0.0168 −0.0000 | 0.35 | 3.427 | 35 |
| 15 | F 9 | −0.0000 −0.0025 −0.0198 | 1.05 | 5.153 | 26 |
| 16 | F 11 | −0.0109 −0.0167 0.0001 | 2.61 | 11.536 | 43 |
| 17 | F 11 | −0.0109 0.0168 −0.0000 | 1.21 | 6.809 | 37 |
| 18 | F 11 | −0.0000 −0.0025 −0.0198 | 1.54 | 8.735 | 26 |
| 19 | F 13 | −0.0109 −0.0167 0.0001 | 2.42 | 13.792 | 39 |
| 20 | F 13 | −0.0109 0.0168 −0.0000 | 1.78 | 7.489 | 36 |
| 21 | F 13 | −0.0000 −0.0025 −0.0198 | 2.15 | 9.389 | 32 |
| 22 | F 15 | −0.0109 −0.0167 0.0001 | 0.74 | 3.029 | 40 |
| 23 | F 15 | −0.0109 0.0168 −0.0000 | 2.28 | 14.558 | 41 |
| 24 | F 15 | −0.0000 −0.0025 −0.0198 | 1.68 | 8.208 | 35 |
| 25 | F 17 | −0.0109 −0.0167 0.0001 | 0.63 | 3.056 | 35 |
| 26 | F 17 | −0.0109 0.0168 −0.0000 | 3.37 | 13.735 | 40 |
| 27 | F 17 | −0.0000 −0.0025 −0.0198 | 1.14 | 5.634 | 30 |
| 28 | F 19 | −0.0109 −0.0167 0.0001 | 0.59 | 3.628 | 32 |
| 29 | F 19 | −0.0109 0.0168 −0.0000 | 1.09 | 6.479 | 29 |
| 30 | F 19 | −0.0000 −0.0025 −0.0198 | 2.44 | 11.975 | 34 |
| 31 | F 21 | −0.0109 −0.0167 0.0001 | 3.24 | 15.487 | 37 |
| 32 | F 21 | −0.0109 0.0168 −0.0000 | 0.96 | 3.501 | 30 |
| 33 | F 21 | −0.0000 −0.0025 −0.0198 | 0.61 | 5.361 | 40 |
| 34 | F 23 | −0.0109 −0.0167 0.0001 | 3.26 | 16.398 | 31 |
| 35 | F 23 | −0.0109 0.0168 −0.0000 | 0.48 | 3.180 | 31 |
| 36 | F 23 | −0.0000 −0.0025 −0.0198 | 0.80 | 3.395 | 31 |
| 37 | F 25 | −0.0109 −0.0167 0.0001 | 2.59 | 14.145 | 30 |
| 38 | F 25 | −0.0109 0.0168 −0.0000 | 0.79 | 3.563 | 29 |
| 39 | F 25 | −0.0000 −0.0025 −0.0198 | 1.12 | 6.339 | 30 |
| 40 | F 27 | −0.0109 −0.0167 0.0001 | 0.86 | 3.057 | 27 |
| 41 | F 27 | −0.0109 0.0168 −0.0000 | 1.47 | 7.203 | 30 |
| 42 | F 27 | −0.0000 −0.0025 −0.0198 | 2.16 | 10.891 | 23 |
| 43 | F 29 | −0.0109 −0.0167 0.0001 | 0.97 | 5.067 | 27 |
| 44 | F 29 | −0.0109 0.0168 −0.0000 | 1.65 | 7.963 | 33 |
| 45 | F 29 | −0.0000 −0.0025 −0.0198 | 1.52 | 7.716 | 29 |
| 46 | F 31 | −0.0109 −0.0167 0.0001 | 1.76 | 8.991 | 32 |
| 47 | F 31 | −0.0109 0.0168 −0.0000 | 0.57 | 3.501 | 48 |
| 48 | F 31 | −0.0000 −0.0025 −0.0198 | 3.59 | 16.624 | 34 |
| 49 | F 33 | −0.0109 −0.0167 0.0001 | 0.68 | 3.064 | 55 |
| 50 | F 33 | −0.0109 0.0168 −0.0000 | 2.69 | 12.046 | 36 |
| 51 | F 33 | −0.0000 −0.0025 −0.0198 | 1.06 | 6.820 | 25 |
| 52 | F 35 | −0.0109 −0.0167 0.0001 | 0.53 | 3.528 | 34 |
| 53 | F 35 | −0.0109 0.0168 −0.0000 | 2.56 | 12.204 | 35 |
| 54 | F 35 | −0.0000 −0.0025 −0.0198 | 1.56 | 8.052 | 38 |
| 55 | F 37 | −0.0109 −0.0167 0.0001 | 0.61 | 3.004 | 42 |
| 56 | F 37 | −0.0109 0.0168 −0.0000 | 3.17 | 15.171 | 25 |
| 57 | F 37 | −0.0000 −0.0025 −0.0198 | 0.92 | 4.198 | 41 |
| 58 | F 39 | −0.0109 −0.0167 0.0001 | 0.73 | 3.440 | 54 |
| 59 | F 39 | −0.0109 0.0168 −0.0000 | 1.71 | 8.804 | 31 |
| 60 | F 39 | −0.0000 −0.0025 −0.0198 | 1.99 | 8.739 | 32 |
| 61 | F 41 | −0.0109 −0.0167 0.0001 | 3.17 | 15.289 | 23 |
| 62 | F 41 | −0.0109 0.0168 −0.0000 | 0.30 | 3.042 | 39 |
| 63 | F 41 | −0.0000 −0.0025 −0.0198 | 0.66 | 3.237 | 40 |
| 64 | Ga 43 | −0.0109 −0.0167 0.0001 | 4.89 | 23.374 | 26 |
| 65 | Ga 43 | −0.0109 0.0168 −0.0000 | 3.21 | 22.219 | 26 |
| 66 | Ga 43 | −0.0000 −0.0025 −0.0198 | 4.60 | 25.610 | 50 |
| 67 | Ga 45 | −0.0109 −0.0167 0.0001 | 4.75 | 20.084 | 36 |
| 68 | Ga 45 | −0.0109 0.0168 −0.0000 | 4.85 | 24.914 | 32 |
| 69 | Ga 45 | −0.0000 −0.0025 −0.0198 | 4.15 | 23.841 | 28 |
| 70 | Sb 47 | −0.0109 −0.0167 0.0001 | 3.39 | 18.921 | 29 |
| 71 | Sb 47 | −0.0109 0.0168 −0.0000 | 4.17 | 20.448 | 32 |
| 72 | Sb 47 | −0.0000 −0.0025 −0.0198 | 3.24 | 14.330 | 33 |
| 73 | Sb 49 | −0.0109 −0.0167 0.0001 | 3.70 | 19.257 | 40 |
| 74 | Sb 49 | −0.0109 0.0168 −0.0000 | 3.59 | 18.062 | 32 |
| 75 | Sb 49 | −0.0000 −0.0025 −0.0198 | 3.06 | 16.044 | 39 |
| 77 | Sb 51 | −0.0109 0.0168 −0.0000 | 4.18 | 22.297 | 43 |
| 78 | Sb 51 | −0.0000 −0.0025 −0.0198 | 3.53 | 16.517 | 38 |
| 79 | Sb 53 | −0.0109 −0.0167 0.0001 | 3.79 | 21.238 | 36 |
| 81 | Sb 53 | −0.0000 −0.0025 −0.0198 | 2.86 | 15.145 | 28 |
| 82 | Sb 55 | −0.0109 −0.0167 0.0001 | 3.81 | 18.253 | 34 |
| 83 | Sb 55 | −0.0109 0.0168 −0.0000 | 2.84 | 13.803 | 40 |
| 84 | Sb 55 | −0.0000 −0.0025 −0.0198 | 4.48 | 25.064 | 38 |
| 85 | F 1 | 0.0109 0.0167 −0.0001 | 0.16 | 6.892 | 27 |
| 86 | F 1 | 0.0109 −0.0168 0.0000 | 0.97 | 4.162 | 25 |
| 87 | F 1 | 0.0000 0.0025 0.0198 | 0.99 | 9.120 | 33 |
| 88 | F 3 | 0.0109 0.0167 −0.0001 | 3.23 | 14.229 | 41 |
| 89 | F 3 | 0.0109 −0.0168 0.0000 | 0.71 | 3.109 | 35 |
| 90 | F 3 | 0.0000 0.0025 0.0198 | 1.72 | 7.305 | 26 |
| 91 | F 5 | 0.0109 0.0167 −0.0001 | 0.21 | 3.594 | 22 |
| 92 | F 5 | 0.0109 −0.0168 0.0000 | 1.09 | 5.846 | 48 |
| 93 | F 5 | 0.0000 0.0025 0.0198 | 1.78 | 8.017 | 26 |
| 94 | F 7 | 0.0109 0.0167 −0.0001 | 0.80 | 3.113 | 32 |
| 95 | F 7 | 0.0109 −0.0168 0.0000 | 3.32 | 15.887 | 41 |
| 96 | F 7 | 0.0000 0.0025 0.0198 | 0.88 | 3.409 | 54 |
| 97 | F 9 | 0.0109 0.0167 −0.0001 | 2.50 | 14.218 | 35 |
| 98 | F 9 | 0.0109 −0.0168 0.0000 | 0.74 | 3.409 | 27 |
| 99 | F 9 | 0.0000 0.0025 0.0198 | 0.79 | 5.041 | 32 |
| 100 | F 11 | 0.0109 0.0167 −0.0001 | 2.21 | 12.499 | 26 |
| 101 | F 11 | 0.0109 −0.0168 0.0000 | 1.56 | 6.970 | 53 |
| 102 | F 11 | 0.0000 0.0025 0.0198 | 1.76 | 8.196 | 33 |
| 103 | F 13 | 0.0109 0.0167 −0.0001 | 2.93 | 12.741 | 38 |
| 104 | F 13 | 0.0109 −0.0168 0.0000 | 1.24 | 7.385 | 32 |
| 105 | F 13 | 0.0000 0.0025 0.0198 | 1.83 | 9.883 | 35 |
| 106 | F 15 | 0.0109 0.0167 −0.0001 | 0.50 | 3.028 | 53 |
| 107 | F 15 | 0.0109 −0.0168 0.0000 | 3.03 | 13.361 | 37 |
| 108 | F 15 | 0.0000 0.0025 0.0198 | 1.70 | 8.550 | 30 |
| 109 | F 17 | 0.0109 0.0167 −0.0001 | 0.62 | 3.128 | 37 |
| 110 | F 17 | 0.0109 −0.0168 0.0000 | 2.41 | 14.858 | 32 |
| 111 | F 17 | 0.0000 0.0025 0.0198 | 1.15 | 5.769 | 32 |
| 112 | F 19 | 0.0109 0.0167 −0.0001 | 0.90 | 3.583 | 29 |
| 113 | F 19 | 0.0109 −0.0168 0.0000 | 1.51 | 6.678 | 42 |
| 114 | F 19 | 0.0000 0.0025 0.0198 | 2.37 | 11.889 | 32 |
| 115 | F 21 | 0.0109 0.0167 −0.0001 | 2.72 | 14.164 | 33 |
| 116 | F 21 | 0.0109 −0.0168 0.0000 | 0.53 | 3.450 | 23 |
| 117 | F 21 | 0.0000 0.0025 0.0198 | 1.75 | 5.439 | 40 |
| 118 | F 23 | 0.0109 0.0167 −0.0001 | 2.93 | 14.840 | 28 |
| 119 | F 23 | 0.0109 −0.0168 0.0000 | 0.79 | 3.208 | 31 |
| 120 | F 23 | 0.0000 0.0025 0.0198 | 0.67 | 3.388 | 34 |
| 121 | F 25 | 0.0109 0.0167 −0.0001 | 3.34 | 15.417 | 31 |
| 122 | F 25 | 0.0109 −0.0168 0.0000 | 0.46 | 3.594 | 33 |
| 123 | F 25 | 0.0000 0.0025 0.0198 | 1.40 | 6.510 | 28 |
| 124 | F 27 | 0.0109 0.0167 −0.0001 | 0.39 | 3.106 | 38 |
| 125 | F 27 | 0.0109 −0.0168 0.0000 | 1.44 | 7.120 | 32 |
| 126 | F 27 | 0.0000 0.0025 0.0198 | 2.28 | 11.297 | 30 |
| 127 | F 29 | 0.0109 0.0167 −0.0001 | 1.07 | 5.123 | 48 |
| 128 | F 29 | 0.0109 −0.0168 0.0000 | 1.65 | 8.458 | 27 |
| 129 | F 29 | 0.0000 0.0025 0.0198 | 1.60 | 7.832 | 42 |
| 130 | F 31 | 0.0109 0.0167 −0.0001 | 1.92 | 9.242 | 32 |
| 131 | F 31 | 0.0109 −0.0168 0.0000 | 0.91 | 3.499 | 34 |
| 132 | F 31 | 0.0000 0.0025 0.0198 | 3.38 | 18.069 | 33 |
| 133 | F 33 | 0.0109 0.0167 −0.0001 | 0.72 | 3.037 | 42 |
| 134 | F 33 | 0.0109 −0.0168 0.0000 | 2.16 | 12.070 | 60 |
| 135 | F 33 | 0.0000 0.0025 0.0198 | 1.44 | 6.624 | 35 |
| 136 | F 35 | 0.0109 0.0167 −0.0001 | 0.91 | 3.493 | 36 |
| 137 | F 35 | 0.0109 −0.0168 0.0000 | 2.34 | 12.121 | 31 |
| 138 | F 35 | 0.0000 0.0025 0.0198 | 1.57 | 8.108 | 34 |
| 139 | F 37 | 0.0109 0.0167 −0.0001 | 0.65 | 3.043 | 29 |
| 140 | F 37 | 0.0109 −0.0168 0.0000 | 3.00 | 16.766 | 54 |
| 141 | F 37 | 0.0000 0.0025 0.0198 | 0.79 | 4.259 | 27 |
| 142 | F 39 | 0.0109 0.0167 −0.0001 | 0.69 | 3.507 | 40 |
| 143 | F 39 | 0.0109 −0.0168 0.0000 | 1.39 | 8.392 | 27 |
| 144 | F 39 | 0.0000 0.0025 0.0198 | 1.59 | 8.853 | 35 |
| 145 | F 41 | 0.0109 0.0167 −0.0001 | 3.04 | 16.837 | 31 |
| 146 | F 41 | 0.0109 −0.0168 0.0000 | 0.27 | 3.044 | 30 |
| 147 | F 41 | 0.0000 0.0025 0.0198 | 0.71 | 3.286 | 41 |
| 148 | Ga 43 | 0.0109 0.0167 −0.0001 | 4.34 | 23.680 | 35 |
| 149 | Ga 43 | 0.0109 −0.0168 0.0000 | 4.46 | 20.028 | 32 |
| 150 | Ga 43 | 0.0000 0.0025 0.0198 | 4.73 | 21.957 | 44 |
| 151 | Ga 45 | 0.0109 0.0167 −0.0001 | 4.02 | 22.947 | 31 |
| 152 | Ga 45 | 0.0109 −0.0168 0.0000 | 4.81 | 22.268 | 39 |
| 153 | Ga 45 | 0.0000 0.0025 0.0198 | 4.67 | 21.891 | 32 |
| 154 | Sb 47 | 0.0109 0.0167 −0.0001 | 4.34 | 20.335 | 28 |
| 155 | Sb 47 | 0.0109 −0.0168 0.0000 | 4.40 | 22.279 | 40 |
| 156 | Sb 47 | 0.0000 0.0025 0.0198 | 2.51 | 14.159 | 40 |
| 157 | Sb 49 | 0.0109 0.0167 −0.0001 | 4.35 | 20.902 | 40 |
| 158 | Sb 49 | 0.0109 −0.0168 0.0000 | 3.42 | 19.329 | 38 |
| 159 | Sb 49 | 0.0000 0.0025 0.0198 | 3.33 | 15.550 | 42 |
| 160 | Sb 51 | 0.0109 0.0167 −0.0001 | 3.24 | 17.286 | 32 |
| 161 | Sb 51 | 0.0109 −0.0168 0.0000 | 4.43 | 20.516 | 34 |
| 162 | Sb 51 | 0.0000 0.0025 0.0198 | 2.98 | 16.002 | 34 |
| 163 | Sb 53 | 0.0109 0.0167 −0.0001 | 4.38 | 19.515 | 34 |
| 164 | Sb 53 | 0.0109 −0.0168 0.0000 | 2.93 | 17.534 | 22 |
| 165 | Sb 53 | 0.0000 0.0025 0.0198 | 2.67 | 14.622 | 41 |
| 166 | Sb 55 | 0.0109 0.0167 −0.0001 | 2.70 | 17.818 | 33 |
| 167 | Sb 55 | 0.0109 −0.0168 0.0000 | 2.78 | 13.846 | 41 |
| 168 | Sb 55 | 0.0000 0.0025 0.0198 | 4.81 | 23.735 | 24 |

## The run that the report quotes

```
DAV:  44    -0.560313566065E+03    0.30696E-04   -0.24129E-06  3896   0.146E-02    0.579E-02
DAV:  45    -0.560313472820E+03    0.93245E-04   -0.64826E-06  4176   0.137E-02    0.254E-02
DAV:  46    -0.560313452614E+03    0.20206E-04   -0.24707E-06  3992   0.142E-02    0.180E-02
DAV:  47    -0.560313435794E+03    0.16820E-04   -0.83796E-07  3648   0.123E-02    0.954E-03
DAV:  48    -0.560313413449E+03    0.22345E-04   -0.78736E-07  3648   0.140E-02    0.580E-04
DAV:  49    -0.560313411336E+03    0.21131E-05   -0.77283E-07  3648   0.101E-02    0.135E-03
DAV:  50    -0.560313410549E+03    0.78631E-06   -0.73635E-07  3648   0.117E-02
   1 F= -.56031341E+03 E0= -.56031341E+03  d E =-.156166E-25
```

```
  FREE ENERGIE OF THE ION-ELECTRON SYSTEM (eV)
  ---------------------------------------------------
  free  energy   TOTEN  =      -560.31341055 eV

  energy  without entropy=     -560.31341055  energy(sigma->0) =     -560.31341055
 POSITION                                       TOTAL-FORCE (eV/Angst)
 -----------------------------------------------------------------------------------
     -5.53822     -0.85358     -9.88590         0.018297      0.017337      0.020556
     -0.76016     -0.89728     -9.89938         0.023027      0.014958      0.031936
     -1.83073     -3.02793     -8.96142        -0.018307     -0.011704     -0.004893
     -6.60880     -2.98423     -8.94793        -0.023115     -0.013669     -0.010294
     -7.86035      0.85949    -10.06035        -0.006433     -0.003064      0.000008
     -3.08228      0.81579    -10.07384        -0.001729     -0.001273      0.011089
     -4.90900      4.42560    -11.34766        -0.016247     -0.006636      0.007233
     -4.90079     -2.92572    -11.31477        -0.016277     -0.007575      0.005016
     -3.95016     -0.46605     -2.82027        -0.002081      0.014746      0.011993
     -8.72823     -0.42235     -2.80679         0.005864      0.025971      0.012293
     -6.17069      3.91242     -3.67537         0.063194     -0.003416     -0.084018
     -6.16248     -3.43889     -3.64248         0.010739      0.012739     -0.009469
     -4.07842     -2.52891     -4.60154        -0.007379     -0.021859      0.005842
     -4.08663      4.82241     -4.63443        -0.032504     -0.063309     -0.024354
     -7.70666      2.19629     -1.03820        -0.011403      0.012317      0.003991
     -2.92859      2.15259     -1.05169        -0.009629      0.012361      0.006203
     -4.23281     -4.43521     -9.07801         0.027385     -0.018262      0.005805
     -4.24101      2.91610     -9.11090         0.025421     -0.015530      0.014282
     -1.54313     -1.34480     -1.81895        -0.015712      0.007608      0.016148
     -6.32120     -1.30110     -1.80547        -0.012243     -0.000199      0.004621
     -5.31229      0.93833     -0.75054         0.019753     -0.007026     -0.021185
     -5.30409     -6.41299     -0.71765         0.021106     -0.005080     -0.020721
     -2.53488     -4.36762    -11.45689        -0.002292      0.005106      0.006056
     -7.31295     -4.32392    -11.44340         0.000079      0.005720      0.007182
     -6.25883      1.85592     -5.44228        -0.028946     -0.041592     -0.046857
     -6.25062     -5.49539     -5.40939        -0.005633     -0.003990     -0.018543
     -3.87826     -4.46262     -6.49712         0.013614      0.006213     -0.005085
     -3.88647      2.88869     -6.53001         0.095525     -0.012664     -0.104466
     -6.09725      4.31970     -6.39036        -0.060160      0.031187     -0.054617
     -6.08905     -3.03162     -6.35747        -0.003062     -0.005245      0.001820
     -8.27998      0.26573     -5.32648        -0.009550      0.005944      0.001517
     -3.50191      0.22203     -5.33997        -0.014038      0.000049     -0.006072
     -4.14115     -5.10588     -3.84721         0.005436     -0.008386     -0.001226
     -4.14935      2.24543     -3.88010        -0.016316      0.020015     -0.075554
     -1.35998     -0.89131     -4.35422        -0.003853     -0.005506     -0.008576
     -6.13805     -0.84761     -4.34074        -0.000099     -0.012240     -0.003876
     -6.87127     -0.73271     -7.56749         0.013441     -0.011121      0.003518
     -2.09321     -0.77641     -7.58097         0.018620     -0.016158      0.004377
     -4.16883     -2.97083     -1.89415        -0.001533     -0.001902      0.014435
     -4.17703      4.38049     -1.92704         0.006376     -0.003977      0.032427
     -4.54435     -6.73214     -7.80046        -0.000119      0.013949     -0.004446
     -4.55255      0.61918     -7.83335         0.001850      0.025664     -0.000278
     -5.08782      3.28375     -5.17664         0.000652      0.094067      0.485586
     -5.07959     -4.06508     -5.12391        -0.004140      0.021329     -0.001257
     -5.13384      5.44487     -3.16269         0.005559     -0.056905     -0.071653
     -5.12563     -1.90644     -3.12981         0.021315      0.025104     -0.024104
     -1.69060     -1.85819    -11.57430        -0.016775     -0.018408     -0.006730
     -6.46867     -1.81449    -11.56082        -0.013916     -0.012452      0.005447
     -4.08693     -4.02021     -0.02392         0.009776     -0.018644     -0.019973
     -4.09513      3.33111     -0.05681         0.002695     -0.014060     -0.040037
     -5.35091      5.52001     -8.02942         0.002378      0.054775     -0.030910
     -5.34270     -1.83131     -7.99653         0.001176      0.012707      0.010373
     -7.78139      1.78064     -8.15288        -0.040191     -0.009456      0.005693
     -3.00333      1.73694     -8.16636        -0.008491     -0.037671     -0.035186
     -7.32037      0.85441     -3.79413         0.005732      0.000704      0.001655
     -2.54230      0.81071     -3.80761        -0.016836      0.028410     -0.002724
 -----------------------------------------------------------------------------------
    total drift:                               -0.006464      0.052673     -0.031098
```

## Frequencies at the wave vectors that the supercell holds, in THz

(0.500, 0.500, 0.000): 0.84 1.21 1.32 1.59 1.64 1.84 2.11 2.17 2.31 2.39 2.44 2.61 2.83 3.07 3.07 3.18 3.37 3.47 3.58 3.65 3.75 3.83 3.96 4.09 4.11 4.28 4.43 4.57 4.76 4.82 4.97 5.18 5.31 5.61 5.74 5.99 6.13 6.27 6.54 6.72 6.76 6.77 7.12 7.24 7.36 7.43 7.51 7.61 7.74 7.87 8.19 8.29 8.42 8.77 9.12 9.20 9.68 9.84 10.17 10.39 10.56 10.89 11.11 11.29 11.55 12.79 13.24 13.84 14.19 14.38 14.89 15.07 15.18 15.26 15.48 15.65 15.90 16.67 16.85 17.55 17.67 18.09 18.16 18.87

Further known sources of error: the phonons' missing dipole–dipole term.
